# A search under pressure: MnAg2B12O21

DFT here is VASP in r²SCAN+rVV10.

P1 at 5 GPa, as DFT relaxed it:
P1; a 6.622, b 7.243, c 7.499, α 61.1, β 83.0, γ 75.3
Mn 0.481 0.789 0.051
Ag 0.514 0.476 0.708
Ag 0.516 0.142 0.381
B 0.760 0.739 0.363
B 0.252 0.503 0.052
B 0.160 0.533 0.387
B 0.773 0.773 0.704
B 0.855 0.417 0.028
B 0.221 0.199 0.721
B 0.256 0.215 0.049
B 0.764 0.445 0.363
B 0.772 0.063 0.706
B 0.228 0.862 0.382
B 0.163 0.862 0.723
B 0.794 0.083 0.031
O 0.611 0.934 0.752
O 0.779 0.553 0.822
O 0.754 0.838 0.487
O 0.237 0.407 0.595
O 0.180 0.757 0.292
O 0.281 0.441 0.262
O 0.939 0.867 0.738
O 0.599 0.610 0.402
O 0.756 0.227 0.491
O 0.738 0.511 0.152
O 0.283 0.056 0.262
O 0.418 0.340 0.008
O 0.261 0.112 0.927
O 0.933 0.543 0.392
O 0.845 0.194 0.113
O 0.729 0.894 0.149
O 0.789 0.163 0.824
O 0.259 0.720 0.923
O 0.183 0.080 0.642
O 0.250 0.775 0.586
O 0.086 0.408 0.023
Mn has 7 O at 2.13–2.50 Å; Ag has 6 O at 2.07–2.53 Å; B has 3 or 4 O at 1.34–1.55 Å.

VASP's OSZICAR for P1 at 5 GPa, and the stress from its OUTCAR, to which the script adds a correction for the finite basis (the Pulay stress):
       N       E                     dE             d eps       ncg     rms          rms(c)
DAV:   1     0.366078978802E+04    0.36608E+04   -0.12349E+05 70744   0.188E+03
DAV:   2     0.345331861960E+02   -0.36263E+04   -0.33356E+04 68056   0.993E+02
DAV:   3    -0.433252941106E+03   -0.46779E+03   -0.45103E+03 86848   0.341E+02
DAV:   4    -0.456919554402E+03   -0.23667E+02   -0.23178E+02 88992   0.904E+01
DAV:   5    -0.458125732715E+03   -0.12062E+01   -0.11798E+01 79152   0.161E+01
DAV:   6    -0.458254493069E+03   -0.12876E+00   -0.12719E+00 85936   0.659E+00    0.414E+01
DAV:   7    -0.353651250383E+03    0.10460E+03   -0.97009E+01 82320   0.509E+01    0.245E+01
DAV:   8    -0.346480173427E+03    0.71711E+01   -0.14300E+01 86344   0.226E+01    0.155E+01
DAV:   9    -0.342747485043E+03    0.37327E+01   -0.12728E+01 85736   0.290E+01    0.843E+00
DAV:  10    -0.342998039108E+03   -0.25055E+00   -0.15569E+00 80832   0.781E+00    0.983E+00
DAV:  11    -0.342916651543E+03    0.81388E-01   -0.49995E-01 85216   0.120E+01    0.533E+00
DAV:  12    -0.342985320122E+03   -0.68669E-01   -0.52820E-01 79560   0.582E+00    0.449E+00
DAV:  13    -0.343009281229E+03   -0.23961E-01   -0.14076E-01 85936   0.784E+00    0.185E+00
DAV:  14    -0.343012950235E+03   -0.36690E-02   -0.10404E-01 87528   0.419E+00    0.838E-01
DAV:  15    -0.343015231091E+03   -0.22809E-02   -0.10293E-02 83360   0.105E+00    0.394E-01
DAV:  16    -0.343015833928E+03   -0.60284E-03   -0.53265E-03 85856   0.668E-01    0.143E-01
DAV:  17    -0.343015946191E+03   -0.11226E-03   -0.81337E-04 83256   0.277E-01    0.823E-02
DAV:  18    -0.343016005301E+03   -0.59110E-04   -0.24017E-04 86208   0.163E-01    0.670E-02
DAV:  19    -0.343016018613E+03   -0.13312E-04   -0.49381E-05 55800   0.640E-02    0.466E-02
DAV:  20    -0.343016027161E+03   -0.85477E-05   -0.17067E-05 43656   0.924E-02
   1 F= -.34301603E+03 E0= -.34300333E+03  d E =-.254035E-01  mag=     6.7527
  in kB      44.88653    45.48893    44.80732     0.18741    -0.05101     0.29884
  external pressure =       45.06 kB  Pullay stress =        0.00 kB

P2 at 5 GPa, as DFT relaxed it:
P1; a 6.513, b 7.301, c 7.430, α 60.8, β 83.7, γ 78.8
Mn 0.512 0.478 0.711
Ag 0.493 0.807 0.037
Ag 0.526 0.136 0.373
B 0.800 0.722 0.379
B 0.243 0.509 0.043
B 0.196 0.528 0.376
B 0.780 0.774 0.696
B 0.835 0.422 0.034
B 0.226 0.198 0.716
B 0.218 0.225 0.040
B 0.796 0.431 0.376
B 0.776 0.065 0.700
B 0.230 0.868 0.376
B 0.166 0.864 0.721
B 0.781 0.080 0.036
O 0.607 0.941 0.716
O 0.735 0.561 0.825
O 0.821 0.824 0.489
O 0.296 0.392 0.592
O 0.233 0.744 0.287
O 0.280 0.437 0.251
O 0.936 0.862 0.760
O 0.635 0.581 0.446
O 0.803 0.215 0.494
O 0.753 0.505 0.168
O 0.233 0.078 0.256
O 0.398 0.352 0.980
O 0.195 0.129 0.921
O 0.967 0.534 0.405
O 0.810 0.204 0.114
O 0.764 0.871 0.160
O 0.740 0.166 0.828
O 0.259 0.722 0.918
O 0.197 0.080 0.633
O 0.255 0.772 0.586
O 0.066 0.423 0.002
Mn has 4 O at 1.87–2.07 Å; Ag has 6 or 8 O at 2.16–2.69 Å; B has 3 or 4 O at 1.33–1.60 Å.

VASP's OSZICAR for P2 at 5 GPa, and the stress from its OUTCAR, to which the script adds a correction for the finite basis (the Pulay stress):
       N       E                     dE             d eps       ncg     rms          rms(c)
DAV:   1     0.367874392611E+04    0.36787E+04   -0.12356E+05 33268   0.191E+03
DAV:   2     0.451106530471E+02   -0.36336E+04   -0.33498E+04 31890   0.101E+03
DAV:   3    -0.432180396385E+03   -0.47729E+03   -0.45869E+03 40488   0.346E+02
DAV:   4    -0.457403713706E+03   -0.25223E+02   -0.24721E+02 41608   0.941E+01
DAV:   5    -0.458703049080E+03   -0.12993E+01   -0.12720E+01 37176   0.167E+01
DAV:   6    -0.458838875638E+03   -0.13583E+00   -0.13413E+00 40024   0.678E+00    0.413E+01
DAV:   7    -0.353405428383E+03    0.10543E+03   -0.66108E+01 38952   0.567E+01    0.253E+01
DAV:   8    -0.346940918991E+03    0.64645E+01   -0.29047E+01 40352   0.257E+01    0.171E+01
DAV:   9    -0.343444473700E+03    0.34964E+01   -0.74764E+00 39904   0.224E+01    0.107E+01
DAV:  10    -0.343209469045E+03    0.23500E+00   -0.22145E+00 41344   0.146E+01    0.821E+00
DAV:  11    -0.343199306768E+03    0.10162E-01   -0.10783E+00 37710   0.104E+01    0.408E+00
DAV:  12    -0.343278202968E+03   -0.78896E-01   -0.51289E-01 40088   0.438E+00    0.252E+00
DAV:  13    -0.343301285839E+03   -0.23083E-01   -0.15150E-01 38336   0.526E+00    0.993E-01
DAV:  14    -0.343316197978E+03   -0.14912E-01   -0.37258E-02 36850   0.107E+00    0.514E-01
DAV:  15    -0.343317536185E+03   -0.13382E-02   -0.52777E-03 39448   0.857E-01    0.256E-01
DAV:  16    -0.343318141895E+03   -0.60571E-03   -0.34465E-03 40614   0.490E-01    0.149E-01
DAV:  17    -0.343318408714E+03   -0.26682E-03   -0.75145E-04 38190   0.223E-01    0.677E-02
DAV:  18    -0.343318437325E+03   -0.28611E-04   -0.30101E-04 40850   0.160E-01    0.296E-02
DAV:  19    -0.343318449208E+03   -0.11883E-04   -0.19277E-05 19802   0.630E-02    0.159E-02
DAV:  20    -0.343318458648E+03   -0.94396E-05   -0.13044E-05 18570   0.525E-02
   1 F= -.34331846E+03 E0= -.34331846E+03  d E =-.693498E-10  mag=     5.0001
  in kB      45.53809    45.55791    45.85889    -0.02481     0.11888     0.20227
  external pressure =       45.65 kB  Pullay stress =        0.00 kB

S2 at 5 GPa, as DFT relaxed it:
P1; a 4.476, b 9.104, c 9.296, α 61.2, β 89.3, γ 87.9
Mn 0.032 0.002 0.993
Ag 0.638 0.660 0.652
Ag 0.347 0.338 0.322
B 0.005 0.680 0.127
B 0.160 0.291 0.885
B 0.938 0.188 0.694
B 0.821 0.113 0.227
B 0.007 0.860 0.812
B 0.044 0.821 0.310
B 0.769 0.396 0.011
B 0.626 0.028 0.611
B 0.216 0.992 0.425
B 0.350 0.620 0.954
B 0.711 0.589 0.376
B 0.309 0.403 0.597
O 0.222 0.577 0.100
O 0.861 0.690 0.421
O 0.092 0.320 0.566
O 0.046 0.393 0.953
O 0.803 0.888 0.684
O 0.978 0.107 0.354
O 0.241 0.750 0.815
O 0.792 0.578 0.243
O 0.341 0.394 0.745
O 0.650 0.255 0.136
O 0.668 0.162 0.633
O 0.258 0.861 0.399
O 0.858 0.811 0.973
O 0.841 0.979 0.197
O 0.888 0.219 0.837
O 0.173 0.790 0.181
O 0.131 0.025 0.784
O 0.302 0.132 0.002
O 0.610 0.543 0.940
O 0.471 0.506 0.464
O 0.408 0.042 0.503
Mn has 6 O at 1.75–2.02 Å; Ag has 5 or 6 O at 2.22–2.67 Å; B has 3 or 4 O at 1.34–1.57 Å.

VASP's OSZICAR for S2 at 5 GPa, and the stress from its OUTCAR, to which the script adds a correction for the finite basis (the Pulay stress):
       N       E                     dE             d eps       ncg     rms          rms(c)
DAV:   1     0.375433040611E+04    0.37543E+04   -0.11925E+05 19156   0.190E+03
DAV:   2     0.872649036397E+02   -0.36671E+04   -0.33812E+04 20074   0.990E+02
DAV:   3    -0.428210488021E+03   -0.51548E+03   -0.49206E+03 25768   0.356E+02
DAV:   4    -0.458227213777E+03   -0.30017E+02   -0.29345E+02 26688   0.102E+02
DAV:   5    -0.459659799116E+03   -0.14326E+01   -0.14002E+01 23520   0.179E+01
DAV:   6    -0.459807847414E+03   -0.14805E+00   -0.14639E+00 25960   0.736E+00    0.411E+01
DAV:   7    -0.352738658154E+03    0.10707E+03   -0.45285E+01 24688   0.633E+01    0.212E+01
DAV:   8    -0.345672775485E+03    0.70659E+01   -0.16658E+01 25512   0.229E+01    0.144E+01
DAV:   9    -0.344213490202E+03    0.14593E+01   -0.58317E+00 26256   0.316E+01    0.962E+00
DAV:  10    -0.344269629226E+03   -0.56139E-01   -0.11937E+00 25224   0.211E+01    0.643E+00
DAV:  11    -0.344143559710E+03    0.12607E+00   -0.10132E+00 26380   0.117E+01    0.351E+00
DAV:  12    -0.344235621238E+03   -0.92062E-01   -0.23118E-01 26404   0.543E+00    0.153E+00
DAV:  13    -0.344244034472E+03   -0.84132E-02   -0.68506E-02 25900   0.514E+00    0.515E-01
DAV:  14    -0.344243796401E+03    0.23807E-03   -0.12832E-02 26066   0.137E+00    0.249E-01
DAV:  15    -0.344245439078E+03   -0.16427E-02   -0.33072E-03 26508   0.854E-01    0.156E-01
DAV:  16    -0.344245485368E+03   -0.46290E-04   -0.59715E-04 25582   0.397E-01    0.704E-02
DAV:  17    -0.344245581880E+03   -0.96513E-04   -0.58166E-04 25886   0.267E-01    0.403E-02
DAV:  18    -0.344245578516E+03    0.33646E-05   -0.39325E-05 16118   0.139E-01
   1 F= -.34424558E+03 E0= -.34424558E+03  d E =-.105798E-23  mag=     3.0006
  in kB      44.63010    45.37370    46.45863     0.74584     0.28229     0.00420
  external pressure =       45.49 kB  Pullay stress =        0.00 kB

MnO2 at 5 GPa, as DFT relaxed it:
Pnnm; a 4.272, b 4.431, c 2.841, α 90.0, β 90.0, γ 90.0
Mn 2a 0.500 0.500 0.500
O 4g 0.282 0.674 0.000
Mn has 6 O at 1.87–1.88 Å.

VASP's OSZICAR for MnO2 at 5 GPa, and the stress from its OUTCAR, to which the script adds a correction for the finite basis (the Pulay stress):
       N       E                     dE             d eps       ncg     rms          rms(c)
DAV:   1     0.835403065328E+03    0.83540E+03   -0.33976E+04 16048   0.277E+03
DAV:   2    -0.263877629840E+02   -0.86179E+03   -0.79768E+03 16216   0.112E+03
DAV:   3    -0.105079023937E+03   -0.78691E+02   -0.75378E+02 19072   0.364E+02
DAV:   4    -0.107121923042E+03   -0.20429E+01   -0.20191E+01 18424   0.528E+01
DAV:   5    -0.107169923158E+03   -0.48000E-01   -0.47776E-01 16496   0.810E+00
DAV:   6    -0.107173235148E+03   -0.33120E-02   -0.33069E-02 18224   0.225E+00    0.388E+01
DAV:   7    -0.694760998512E+02    0.37697E+02   -0.27386E+01 16040   0.162E+02    0.143E+01
DAV:   8    -0.681335315933E+02    0.13426E+01   -0.14457E+01 18224   0.130E+02    0.107E+01
DAV:   9    -0.676413474523E+02    0.49218E+00   -0.31153E+00 17792   0.786E+01    0.449E+00
DAV:  10    -0.675215475162E+02    0.11980E+00   -0.34121E-01 16224   0.817E+00    0.246E+00
DAV:  11    -0.675326731487E+02   -0.11126E-01   -0.20216E-01 17792   0.856E+00    0.967E-01
DAV:  12    -0.675469904376E+02   -0.14317E-01   -0.22727E-02 16808   0.467E+00    0.409E-01
DAV:  13    -0.675468942797E+02    0.96158E-04   -0.59824E-03 18168   0.235E+00    0.207E-01
DAV:  14    -0.675476017473E+02   -0.70747E-03   -0.78874E-04 17720   0.549E-01    0.197E-01
DAV:  15    -0.675471559925E+02    0.44575E-03   -0.10206E-03 18064   0.118E+00    0.276E-02
DAV:  16    -0.675471533624E+02    0.26301E-05   -0.10659E-04 17064   0.125E-01    0.235E-02
DAV:  17    -0.675471422828E+02    0.11080E-04   -0.10752E-05 10472   0.152E-01    0.423E-03
DAV:  18    -0.675471398757E+02    0.24071E-05   -0.78272E-07  7424   0.241E-02    0.235E-03
DAV:  19    -0.675471400716E+02   -0.19593E-06   -0.90624E-07  7472   0.289E-02
   1 F= -.67547140E+02 E0= -.67547140E+02  d E =-.370460E-34  mag=     6.0000
  in kB      33.82700    34.93806    34.66619     0.00000     0.00000     0.00000
  external pressure =       34.48 kB  Pullay stress =        0.00 kB

AgB3O5 at 5 GPa, as DFT relaxed it:
Pna21; a 10.170, b 8.262, c 3.788, α 90.0, β 90.0, γ 90.0
Ag 4a 0.426 0.091 0.259
B 4a 0.662 0.251 0.911
B 4a 0.690 0.536 0.719
B 4a 0.530 0.601 0.177
O 4a 0.531 0.255 0.820
O 4a 0.700 0.105 0.038
O 4a 0.737 0.384 0.875
O 4a 0.637 0.646 0.967
O 4a 0.574 0.488 0.471
Ag has 5 O at 2.32–2.74 Å; B has 3 or 4 O at 1.35–1.55 Å.

VASP's OSZICAR for AgB3O5 at 5 GPa, and the stress from its OUTCAR, to which the script adds a correction for the finite basis (the Pulay stress):
       N       E                     dE             d eps       ncg     rms          rms(c)
DAV:   1    -0.357542235929E+03   -0.35754E+03   -0.73423E+00  7216   0.170E+01    0.234E+00
DAV:   2    -0.357481224032E+03    0.61012E-01   -0.32209E-01  8024   0.440E+00    0.133E+00
DAV:   3    -0.357480252484E+03    0.97155E-03   -0.10902E-01  7896   0.160E+00    0.549E-01
DAV:   4    -0.357479378262E+03    0.87422E-03   -0.18903E-02  8104   0.100E+00    0.236E-01
DAV:   5    -0.357479150804E+03    0.22746E-03   -0.28869E-03  7736   0.321E-01    0.446E-02
DAV:   6    -0.357479167176E+03   -0.16372E-04   -0.14319E-04  8040   0.105E-01    0.248E-02
DAV:   7    -0.357479187929E+03   -0.20753E-04   -0.16234E-05  4512   0.365E-02    0.782E-03
DAV:   8    -0.357479192678E+03   -0.47484E-05   -0.15608E-05  3960   0.357E-02
   1 F= -.35747919E+03 E0= -.35747919E+03  d E =-.265185E-21
  in kB      45.78473    45.98873    45.29655     0.00000     0.00000     0.00000
  external pressure =       45.69 kB  Pullay stress =        0.00 kB

B2O3 at 5 GPa, as DFT relaxed it:
Cmc21; a 7.721, b 4.537, c 4.094, α 90.0, β 90.0, γ 90.0
B 8b 0.164 0.337 0.432
O 4a 0.000 0.241 0.507
O 8b 0.796 0.633 0.578
B has 4 O at 1.37–1.50 Å.

VASP's OSZICAR for B2O3 at 5 GPa, and the stress from its OUTCAR, to which the script adds a correction for the finite basis (the Pulay stress):
       N       E                     dE             d eps       ncg     rms          rms(c)
DAV:   1    -0.894596201956E+02   -0.89460E+02   -0.18281E+00  5344   0.189E+01    0.109E+00
DAV:   2    -0.894508176762E+02    0.88025E-02   -0.87637E-02  6264   0.448E+00    0.582E-01
DAV:   3    -0.894512419816E+02   -0.42431E-03   -0.19223E-02  6728   0.133E+00    0.246E-01
DAV:   4    -0.894516172296E+02   -0.37525E-03   -0.33564E-03  6728   0.129E+00    0.129E-01
DAV:   5    -0.894513435332E+02    0.27370E-03   -0.87770E-04  6616   0.620E-01    0.167E-02
DAV:   6    -0.894513806691E+02   -0.37136E-04   -0.29181E-04  6512   0.124E-01    0.244E-02
DAV:   7    -0.894513745223E+02    0.61468E-05   -0.15365E-05  5912   0.800E-02    0.789E-03
DAV:   8    -0.894513743030E+02    0.21924E-06   -0.42559E-06  3552   0.255E-02
   1 F= -.89451374E+02 E0= -.89451374E+02  d E =-.183342E-16
  in kB      46.76228    47.21122    48.04744     0.00000     0.00000     0.00000
  external pressure =       47.34 kB  Pullay stress =        0.00 kB
